# Inelastic neutron scattering: SbWS4F, polymorph S7

The nominal charges in SbWS4F are Sb +3, W +6, S -2 and F -1.

Inelastic neutron scattering of polymorph S7: peaks of a powder's coherent one-phonon spectrum at 20 K, from the learned potential's phonons, averaged over Q from 2 to 10 1/Å
A peak is a bin, 0.99 meV wide, that stands over three combined standard errors above the dip between it and any higher one. The search starts after the first bin that lies wholly above 0.1 THz, and at most the ten highest are listed.
| Energy (meV) | THz | S (fm² per meV and atom) | Standard error of S over ten batches of directions |
| --- | --- | --- | --- |
| 3.4 | 0.83 | 0.1398 | ±0.0031 |
| 8.4 | 2.02 | 0.1020 | ±0.0014 |
| 13.3 | 3.22 | 0.0547 | ±0.0008 |
| 18.2 | 4.41 | 0.0466 | ±0.0005 |
| 26.1 | 6.31 | 0.0344 | ±0.0006 |
| 35.0 | 8.46 | 0.0123 | ±0.0003 |
| 39.9 | 9.65 | 0.0115 | ±0.0003 |
| 44.8 | 10.84 | 0.0240 | ±0.0006 |
| 51.7 | 12.51 | 0.0087 | ±0.0003 |
| 68.5 | 16.56 | 0.0105 | ±0.0002 |

Limits and warnings
The bars cover the sampling alone. Incoherent scattering, absorption, scattering by several phonons and the modes' widths are left out, as is which Q and E an instrument can reach.
For F in S7 48% of the rms force isn't harmonic at 300 K, so that element's motion is rough from there.
No separate long-range electric term is added to the phonons, so the splitting of longitudinal from transverse optical modes is missing at Γ and rough near it.

Wall time and hardware
The phonons, the pair distributions and the neutron spectra together, in the learned potential, for S7 (42 atoms in the cell): 40 s on one H100 and 20 CPU cores, both shared with up to five other calculations.
